# Tests for magnetic moments: Lu3B8Sb5O24

The nominal charges in Lu3B8Sb5O24 are Lu +3, B +3, Sb +3 and O -2.

Our DFT code, spin-polarised r²SCAN, polymorph F1 (state F1-1), seeded moments: parallel (some lines and columns)
Crystal: 40 atoms, lattice volume = 441.732 Å³
Starting moments: Σ|m| = 40 μB on 40 of 40 sites
SCF iter   1: F=-91450.954759 eV  dr2=2.47e2  M=6.950 μB ∫|m|=8.627 μB
SCF iter   2: F=-91634.875360 eV  dr2=4.73e1  M=0.000 μB ∫|m|=3.423 μB
SCF iter  11: F=-91659.982129 eV  dr2=3.07e-4  M=0.000 μB ∫|m|=0.082 μB
SCF iter  20: F=-91659.981879 eV  dr2=3.21e-9  M=0.000 μB ∫|m|=0.000 μB
SCF converged after 20 iterations
Magnetization: 0.0000 μB (159.0000 up, 159.0000 down)
Absolute magnetization: 0.0001 μB (∫|ρ↑−ρ↓|, with the PAW one-centre terms)
E sigma→0 (E₀):  -91659.981879 eV

Our DFT code, spin-polarised r²SCAN, polymorph F1 (state F1-1), seeded moments: opposed 1 (some lines and columns)
Crystal: 40 atoms, lattice volume = 441.732 Å³
Starting moments: Σ|m| = 40 μB on 40 of 40 sites
SCF iter   1: F=-91510.606285 eV  dr2=1.85e2  M=-1.058 μB ∫|m|=9.022 μB
SCF iter   2: F=-91631.351154 eV  dr2=5.09e1  M=0.000 μB ∫|m|=5.570 μB
SCF iter  11: F=-91659.980854 eV  dr2=6.94e-4  M=0.000 μB ∫|m|=0.180 μB
SCF iter  21: F=-91659.981879 eV  dr2=2.71e-10  M=0.000 μB ∫|m|=0.000 μB
SCF converged after 21 iterations
Magnetization: 0.0000 μB (159.0000 up, 159.0000 down)
Absolute magnetization: 0.0001 μB (∫|ρ↑−ρ↓|, with the PAW one-centre terms)
E sigma→0 (E₀):  -91659.981879 eV

Our DFT code, spin-polarised r²SCAN, polymorph F1 (state F1-1), seeded moments: opposed 2 (some lines and columns)
Crystal: 40 atoms, lattice volume = 441.732 Å³
Starting moments: Σ|m| = 40 μB on 40 of 40 sites
SCF iter   1: F=-91506.697597 eV  dr2=1.90e2  M=-2.000 μB ∫|m|=8.889 μB
SCF iter   2: F=-91633.851084 eV  dr2=4.73e1  M=0.000 μB ∫|m|=5.159 μB
SCF iter  11: F=-91659.980552 eV  dr2=3.72e-4  M=0.000 μB ∫|m|=0.179 μB
SCF iter  21: F=-91659.981879 eV  dr2=2.32e-10  M=0.000 μB ∫|m|=0.000 μB
SCF converged after 21 iterations
Magnetization: 0.0000 μB (159.0000 up, 159.0000 down)
Absolute magnetization: 0.0001 μB (∫|ρ↑−ρ↓|, with the PAW one-centre terms)
E sigma→0 (E₀):  -91659.981879 eV

Our DFT code, spin-polarised r²SCAN, polymorph S26, seeded moments: parallel (some lines and columns)
Crystal: 40 atoms, lattice volume = 475.093 Å³
Starting moments: Σ|m| = 40 μB on 40 of 40 sites
SCF iter   1: F=-91615.028967 eV  dr2=8.26e1  M=0.034 μB ∫|m|=4.852 μB
SCF iter   2: F=-91647.133476 eV  dr2=3.09e1  M=0.000 μB ∫|m|=3.249 μB
SCF iter  11: F=-91660.050413 eV  dr2=5.31e-5  M=0.000 μB ∫|m|=0.037 μB
SCF iter  20: F=-91660.050492 eV  dr2=3.77e-11  M=0.000 μB ∫|m|=0.000 μB
SCF converged after 20 iterations
Magnetization: 0.0000 μB (159.0000 up, 159.0000 down)
Absolute magnetization: 0.0000 μB (∫|ρ↑−ρ↓|, with the PAW one-centre terms)
E sigma→0 (E₀):  -91660.050492 eV

Our DFT code, spin-polarised r²SCAN, polymorph S26, seeded moments: opposed 1 (some lines and columns)
Crystal: 40 atoms, lattice volume = 475.093 Å³
Starting moments: Σ|m| = 40 μB on 40 of 40 sites
SCF iter   1: F=-91613.581612 eV  dr2=8.25e1  M=0.000 μB ∫|m|=7.461 μB
SCF iter   2: F=-91646.413880 eV  dr2=3.07e1  M=0.000 μB ∫|m|=5.808 μB
SCF iter  11: F=-91660.050345 eV  dr2=1.17e-4  M=0.000 μB ∫|m|=0.030 μB
SCF iter  20: F=-91660.050492 eV  dr2=2.59e-10  M=0.000 μB ∫|m|=0.000 μB
SCF converged after 20 iterations
Magnetization: 0.0000 μB (159.0000 up, 159.0000 down)
Absolute magnetization: 0.0001 μB (∫|ρ↑−ρ↓|, with the PAW one-centre terms)
E sigma→0 (E₀):  -91660.050492 eV

Our DFT code, spin-polarised r²SCAN, polymorph S26, seeded moments: opposed 2 (some lines and columns)
Crystal: 40 atoms, lattice volume = 475.093 Å³
Starting moments: Σ|m| = 40 μB on 40 of 40 sites
SCF iter   1: F=-91613.558504 eV  dr2=8.27e1  M=0.000 μB ∫|m|=6.681 μB
SCF iter   2: F=-91646.561046 eV  dr2=3.07e1  M=0.000 μB ∫|m|=5.142 μB
SCF iter  11: F=-91660.050385 eV  dr2=6.61e-5  M=0.000 μB ∫|m|=0.025 μB
SCF iter  20: F=-91660.050492 eV  dr2=3.10e-10  M=0.000 μB ∫|m|=0.000 μB
SCF converged after 20 iterations
Magnetization: 0.0000 μB (159.0000 up, 159.0000 down)
Absolute magnetization: 0.0001 μB (∫|ρ↑−ρ↓|, with the PAW one-centre terms)
E sigma→0 (E₀):  -91660.050492 eV

Our DFT code, spin-polarised r²SCAN, polymorph S75, seeded moments: parallel (some lines and columns)
Crystal: 40 atoms, lattice volume = 470.489 Å³
Starting moments: Σ|m| = 40 μB on 40 of 40 sites
SCF iter   1: F=-91578.640257 eV  dr2=1.20e2  M=2.246 μB ∫|m|=5.672 μB
SCF iter   2: F=-91639.533054 eV  dr2=4.25e1  M=0.000 μB ∫|m|=3.342 μB
SCF iter  11: F=-91659.893879 eV  dr2=2.11e-4  M=0.000 μB ∫|m|=0.140 μB
SCF iter  20: F=-91659.894606 eV  dr2=2.53e-10  M=0.000 μB ∫|m|=0.000 μB
SCF converged after 20 iterations
Magnetization: 0.0000 μB (159.0000 up, 159.0000 down)
Absolute magnetization: 0.0000 μB (∫|ρ↑−ρ↓|, with the PAW one-centre terms)
E sigma→0 (E₀):  -91659.894606 eV

Our DFT code, spin-polarised r²SCAN, polymorph S75, seeded moments: opposed 1 (some lines and columns)
Crystal: 40 atoms, lattice volume = 470.489 Å³
Starting moments: Σ|m| = 40 μB on 40 of 40 sites
SCF iter   1: F=-91599.638221 eV  dr2=9.76e1  M=-0.003 μB ∫|m|=7.694 μB
SCF iter   2: F=-91645.144339 eV  dr2=3.15e1  M=0.000 μB ∫|m|=5.914 μB
SCF iter  11: F=-91659.894528 eV  dr2=6.46e-5  M=0.000 μB ∫|m|=0.020 μB
SCF iter  20: F=-91659.894606 eV  dr2=9.62e-11  M=0.000 μB ∫|m|=0.000 μB
SCF converged after 20 iterations
Magnetization: 0.0000 μB (159.0000 up, 159.0000 down)
Absolute magnetization: 0.0000 μB (∫|ρ↑−ρ↓|, with the PAW one-centre terms)
E sigma→0 (E₀):  -91659.894606 eV

Our DFT code, spin-polarised r²SCAN, polymorph S75, seeded moments: opposed 2 (some lines and columns)
Crystal: 40 atoms, lattice volume = 470.489 Å³
Starting moments: Σ|m| = 40 μB on 40 of 40 sites
SCF iter   1: F=-91599.278771 eV  dr2=9.81e1  M=-0.000 μB ∫|m|=6.895 μB
SCF iter   2: F=-91645.343197 eV  dr2=3.14e1  M=0.000 μB ∫|m|=5.126 μB
SCF iter  11: F=-91659.894510 eV  dr2=6.97e-5  M=0.000 μB ∫|m|=0.024 μB
SCF iter  21: F=-91659.894606 eV  dr2=1.76e-11  M=0.000 μB ∫|m|=0.000 μB
SCF converged after 21 iterations
Magnetization: 0.0000 μB (159.0000 up, 159.0000 down)
Absolute magnetization: 0.0000 μB (∫|ρ↑−ρ↓|, with the PAW one-centre terms)
E sigma→0 (E₀):  -91659.894606 eV

Our DFT code, spin-polarised r²SCAN, polymorph F2 (state F2-1), seeded moments: parallel (some lines and columns)
Crystal: 40 atoms, lattice volume = 423.083 Å³
Starting moments: Σ|m| = 40 μB on 40 of 40 sites
SCF iter   1: F=-91445.830968 eV  dr2=2.54e2  M=6.529 μB ∫|m|=8.284 μB
SCF iter   2: F=-91638.756307 eV  dr2=4.08e1  M=0.000 μB ∫|m|=3.376 μB
SCF iter  11: F=-91659.627977 eV  dr2=2.08e-4  M=0.000 μB ∫|m|=0.101 μB
SCF iter  20: F=-91659.628432 eV  dr2=6.32e-10  M=0.000 μB ∫|m|=0.000 μB
SCF converged after 20 iterations
Magnetization: 0.0000 μB (159.0000 up, 159.0000 down)
Absolute magnetization: 0.0000 μB (∫|ρ↑−ρ↓|, with the PAW one-centre terms)
E sigma→0 (E₀):  -91659.628432 eV

Our DFT code, spin-polarised r²SCAN, polymorph F2 (state F2-1), seeded moments: opposed 1 (some lines and columns)
Crystal: 40 atoms, lattice volume = 423.083 Å³
Starting moments: Σ|m| = 40 μB on 40 of 40 sites
SCF iter   1: F=-91495.831365 eV  dr2=2.02e2  M=0.061 μB ∫|m|=9.159 μB
SCF iter   2: F=-91630.787892 eV  dr2=5.10e1  M=-0.000 μB ∫|m|=5.884 μB
SCF iter  12: F=-91659.628099 eV  dr2=1.83e-4  M=0.000 μB ∫|m|=0.082 μB
SCF iter  22: F=-91659.628432 eV  dr2=1.89e-10  M=0.000 μB ∫|m|=0.000 μB
SCF converged after 22 iterations
Magnetization: 0.0000 μB (159.0000 up, 159.0000 down)
Absolute magnetization: 0.0000 μB (∫|ρ↑−ρ↓|, with the PAW one-centre terms)
E sigma→0 (E₀):  -91659.628432 eV

Our DFT code, spin-polarised r²SCAN, polymorph F2 (state F2-1), seeded moments: opposed 2 (some lines and columns)
Crystal: 40 atoms, lattice volume = 423.083 Å³
Starting moments: Σ|m| = 40 μB on 40 of 40 sites
SCF iter   1: F=-91471.668542 eV  dr2=2.27e2  M=-0.332 μB ∫|m|=8.811 μB
SCF iter   2: F=-91631.908727 eV  dr2=4.99e1  M=0.000 μB ∫|m|=5.026 μB
SCF iter  12: F=-91659.628000 eV  dr2=2.36e-4  M=0.000 μB ∫|m|=0.092 μB
SCF iter  22: F=-91659.628432 eV  dr2=1.15e-10  M=0.000 μB ∫|m|=0.000 μB
SCF converged after 22 iterations
Magnetization: 0.0000 μB (159.0000 up, 159.0000 down)
Absolute magnetization: 0.0000 μB (∫|ρ↑−ρ↓|, with the PAW one-centre terms)
E sigma→0 (E₀):  -91659.628432 eV

Our DFT code, spin-polarised r²SCAN, polymorph F3 (state F3-1), seeded moments: parallel (some lines and columns)
Crystal: 40 atoms, lattice volume = 438.057 Å³
Starting moments: Σ|m| = 40 μB on 40 of 40 sites
SCF iter   1: F=-91457.678488 eV  dr2=2.41e2  M=6.482 μB ∫|m|=8.254 μB
SCF iter   2: F=-91636.001792 eV  dr2=4.58e1  M=0.000 μB ∫|m|=3.430 μB
SCF iter  11: F=-91659.700236 eV  dr2=5.03e-4  M=0.000 μB ∫|m|=0.089 μB
SCF iter  20: F=-91659.700107 eV  dr2=2.15e-9  M=0.000 μB ∫|m|=0.000 μB
SCF converged after 20 iterations
Magnetization: 0.0000 μB (159.0000 up, 159.0000 down)
Absolute magnetization: 0.0000 μB (∫|ρ↑−ρ↓|, with the PAW one-centre terms)
E sigma→0 (E₀):  -91659.700107 eV

Our DFT code, spin-polarised r²SCAN, polymorph F3 (state F3-1), seeded moments: opposed 1 (some lines and columns)
Crystal: 40 atoms, lattice volume = 438.057 Å³
Starting moments: Σ|m| = 40 μB on 40 of 40 sites
SCF iter   1: F=-91498.021184 eV  dr2=1.99e2  M=-0.192 μB ∫|m|=9.444 μB
SCF iter   2: F=-91633.941330 eV  dr2=4.72e1  M=0.000 μB ∫|m|=5.848 μB
SCF iter  11: F=-91659.699301 eV  dr2=6.49e-4  M=0.000 μB ∫|m|=0.173 μB
SCF iter  21: F=-91659.700107 eV  dr2=3.22e-10  M=0.000 μB ∫|m|=0.000 μB
SCF converged after 21 iterations
Magnetization: 0.0000 μB (159.0000 up, 159.0000 down)
Absolute magnetization: 0.0001 μB (∫|ρ↑−ρ↓|, with the PAW one-centre terms)
E sigma→0 (E₀):  -91659.700107 eV

Our DFT code, spin-polarised r²SCAN, polymorph F3 (state F3-1), seeded moments: opposed 2 (some lines and columns)
Crystal: 40 atoms, lattice volume = 438.057 Å³
Starting moments: Σ|m| = 40 μB on 40 of 40 sites
SCF iter   1: F=-91503.278288 eV  dr2=1.94e2  M=-0.048 μB ∫|m|=8.710 μB
SCF iter   2: F=-91634.657960 eV  dr2=4.63e1  M=0.000 μB ∫|m|=5.122 μB
SCF iter  11: F=-91659.699480 eV  dr2=5.11e-4  M=0.000 μB ∫|m|=0.161 μB
SCF iter  21: F=-91659.700107 eV  dr2=2.06e-10  M=0.000 μB ∫|m|=0.000 μB
SCF converged after 21 iterations
Magnetization: 0.0000 μB (159.0000 up, 159.0000 down)
Absolute magnetization: 0.0001 μB (∫|ρ↑−ρ↓|, with the PAW one-centre terms)
E sigma→0 (E₀):  -91659.700107 eV

Our DFT code, spin-polarised r²SCAN, polymorph S10, seeded moments: parallel (some lines and columns)
Crystal: 40 atoms, lattice volume = 443.539 Å³
Starting moments: Σ|m| = 40 μB on 40 of 40 sites
SCF iter   1: F=-91395.342059 eV  dr2=3.07e2  M=8.054 μB ∫|m|=9.518 μB
SCF iter   2: F=-91632.112472 eV  dr2=5.11e1  M=0.217 μB ∫|m|=3.472 μB
SCF iter  12: F=-91659.729613 eV  dr2=8.77e-3  M=0.000 μB ∫|m|=0.052 μB
SCF iter  23: F=-91659.732151 eV  dr2=6.66e-10  M=0.000 μB ∫|m|=0.000 μB
SCF converged after 23 iterations
Magnetization: 0.0000 μB (159.0000 up, 159.0000 down)
Absolute magnetization: 0.0000 μB (∫|ρ↑−ρ↓|, with the PAW one-centre terms)
E sigma→0 (E₀):  -91659.732151 eV

Our DFT code, spin-polarised r²SCAN, polymorph S10, seeded moments: opposed 1 (some lines and columns)
Crystal: 40 atoms, lattice volume = 443.539 Å³
Starting moments: Σ|m| = 40 μB on 40 of 40 sites
SCF iter   1: F=-91442.617373 eV  dr2=2.58e2  M=-0.585 μB ∫|m|=10.304 μB
SCF iter   2: F=-91632.394391 eV  dr2=4.98e1  M=0.000 μB ∫|m|=5.998 μB
SCF iter  11: F=-91659.731344 eV  dr2=4.64e-4  M=0.000 μB ∫|m|=0.127 μB
SCF iter  21: F=-91659.732151 eV  dr2=4.44e-10  M=0.000 μB ∫|m|=0.000 μB
SCF converged after 21 iterations
Magnetization: 0.0000 μB (159.0000 up, 159.0000 down)
Absolute magnetization: 0.0001 μB (∫|ρ↑−ρ↓|, with the PAW one-centre terms)
E sigma→0 (E₀):  -91659.732151 eV

Our DFT code, spin-polarised r²SCAN, polymorph S10, seeded moments: opposed 2 (some lines and columns)
Crystal: 40 atoms, lattice volume = 443.539 Å³
Starting moments: Σ|m| = 40 μB on 40 of 40 sites
SCF iter   1: F=-91441.404988 eV  dr2=2.59e2  M=1.117 μB ∫|m|=9.579 μB
SCF iter   2: F=-91631.587881 eV  dr2=5.12e1  M=0.000 μB ∫|m|=5.307 μB
SCF iter  12: F=-91659.731680 eV  dr2=3.63e-4  M=0.000 μB ∫|m|=0.095 μB
SCF iter  22: F=-91659.732151 eV  dr2=1.51e-10  M=0.000 μB ∫|m|=0.000 μB
SCF converged after 22 iterations
Magnetization: 0.0000 μB (159.0000 up, 159.0000 down)
Absolute magnetization: 0.0000 μB (∫|ρ↑−ρ↓|, with the PAW one-centre terms)
E sigma→0 (E₀):  -91659.732151 eV

Our DFT code, spin-polarised r²SCAN, polymorph S107, seeded moments: parallel (some lines and columns)
Crystal: 40 atoms, lattice volume = 478.484 Å³
Starting moments: Σ|m| = 40 μB on 40 of 40 sites
SCF iter   1: F=-91569.490144 eV  dr2=1.29e2  M=3.650 μB ∫|m|=6.335 μB
SCF iter   2: F=-91637.592517 eV  dr2=4.70e1  M=0.000 μB ∫|m|=3.455 μB
SCF iter  11: F=-91659.814081 eV  dr2=2.40e-4  M=0.000 μB ∫|m|=0.080 μB
SCF iter  20: F=-91659.814460 eV  dr2=2.88e-9  M=0.000 μB ∫|m|=0.000 μB
SCF converged after 20 iterations
Magnetization: 0.0000 μB (159.0000 up, 159.0000 down)
Absolute magnetization: 0.0000 μB (∫|ρ↑−ρ↓|, with the PAW one-centre terms)
E sigma→0 (E₀):  -91659.814460 eV

Our DFT code, spin-polarised r²SCAN, polymorph S107, seeded moments: opposed 1 (some lines and columns)
Crystal: 40 atoms, lattice volume = 478.484 Å³
Starting moments: Σ|m| = 40 μB on 40 of 40 sites
SCF iter   1: F=-91603.065780 eV  dr2=9.38e1  M=-0.027 μB ∫|m|=7.882 μB
SCF iter   2: F=-91645.457826 eV  dr2=3.14e1  M=0.000 μB ∫|m|=5.974 μB
SCF iter  11: F=-91659.814370 eV  dr2=5.16e-5  M=0.000 μB ∫|m|=0.024 μB
SCF iter  20: F=-91659.814460 eV  dr2=2.23e-10  M=0.000 μB ∫|m|=0.000 μB
SCF converged after 20 iterations
Magnetization: 0.0000 μB (159.0000 up, 159.0000 down)
Absolute magnetization: 0.0000 μB (∫|ρ↑−ρ↓|, with the PAW one-centre terms)
E sigma→0 (E₀):  -91659.814460 eV

Our DFT code, spin-polarised r²SCAN, polymorph S107, seeded moments: opposed 2 (some lines and columns)
Crystal: 40 atoms, lattice volume = 478.484 Å³
Starting moments: Σ|m| = 40 μB on 40 of 40 sites
SCF iter   1: F=-91598.207700 eV  dr2=9.89e1  M=-0.499 μB ∫|m|=7.256 μB
SCF iter   2: F=-91636.741404 eV  dr2=4.65e1  M=0.000 μB ∫|m|=5.237 μB
SCF iter  11: F=-91659.814167 eV  dr2=8.82e-5  M=0.000 μB ∫|m|=0.054 μB
SCF iter  21: F=-91659.814460 eV  dr2=5.85e-10  M=0.000 μB ∫|m|=0.000 μB
SCF converged after 21 iterations
Magnetization: 0.0000 μB (159.0000 up, 159.0000 down)
Absolute magnetization: 0.0001 μB (∫|ρ↑−ρ↓|, with the PAW one-centre terms)
E sigma→0 (E₀):  -91659.814460 eV

Our DFT code, spin-polarised r²SCAN, polymorph S15, seeded moments: parallel (some lines and columns)
Crystal: 40 atoms, lattice volume = 421.984 Å³
Starting moments: Σ|m| = 40 μB on 40 of 40 sites
SCF iter   1: F=-91433.553088 eV  dr2=2.66e2  M=6.969 μB ∫|m|=8.578 μB
SCF iter   2: F=-91626.834868 eV  dr2=5.44e1  M=0.885 μB ∫|m|=3.539 μB
SCF iter  12: F=-91659.415941 eV  dr2=5.54e-3  M=0.000 μB ∫|m|=0.055 μB
SCF iter  23: F=-91659.417949 eV  dr2=7.45e-10  M=0.000 μB ∫|m|=0.000 μB
SCF converged after 23 iterations
Magnetization: 0.0000 μB (159.0000 up, 159.0000 down)
Absolute magnetization: 0.0001 μB (∫|ρ↑−ρ↓|, with the PAW one-centre terms)
E sigma→0 (E₀):  -91659.417949 eV

Our DFT code, spin-polarised r²SCAN, polymorph S15, seeded moments: opposed 1 (some lines and columns)
Crystal: 40 atoms, lattice volume = 421.984 Å³
Starting moments: Σ|m| = 40 μB on 40 of 40 sites
SCF iter   1: F=-91445.718292 eV  dr2=2.53e2  M=2.058 μB ∫|m|=10.004 μB
SCF iter   2: F=-91630.032400 eV  dr2=5.07e1  M=0.000 μB ∫|m|=6.050 μB
SCF iter  12: F=-91659.407990 eV  dr2=1.83e-2  M=0.000 μB ∫|m|=0.210 μB
SCF iter  23: F=-91659.417949 eV  dr2=3.43e-10  M=0.000 μB ∫|m|=0.000 μB
SCF converged after 23 iterations
Magnetization: 0.0000 μB (159.0000 up, 159.0000 down)
Absolute magnetization: 0.0001 μB (∫|ρ↑−ρ↓|, with the PAW one-centre terms)
E sigma→0 (E₀):  -91659.417949 eV

Our DFT code, spin-polarised r²SCAN, polymorph S15, seeded moments: opposed 2 (some lines and columns)
Crystal: 40 atoms, lattice volume = 421.984 Å³
Starting moments: Σ|m| = 40 μB on 40 of 40 sites
SCF iter   1: F=-91440.906827 eV  dr2=2.58e2  M=1.738 μB ∫|m|=9.508 μB
SCF iter   2: F=-91632.607897 eV  dr2=4.83e1  M=0.000 μB ∫|m|=5.372 μB
SCF iter  12: F=-91659.417778 eV  dr2=2.19e-4  M=0.000 μB ∫|m|=0.052 μB
SCF iter  22: F=-91659.417949 eV  dr2=1.16e-10  M=0.000 μB ∫|m|=0.000 μB
SCF converged after 22 iterations
Magnetization: 0.0000 μB (159.0000 up, 159.0000 down)
Absolute magnetization: 0.0000 μB (∫|ρ↑−ρ↓|, with the PAW one-centre terms)
E sigma→0 (E₀):  -91659.417949 eV

Our DFT code, spin-polarised r²SCAN, polymorph S19, seeded moments: parallel (some lines and columns)
Crystal: 40 atoms, lattice volume = 434.899 Å³
Starting moments: Σ|m| = 40 μB on 40 of 40 sites
SCF iter   1: F=-91486.293247 eV  dr2=2.11e2  M=5.074 μB ∫|m|=7.258 μB
SCF iter   2: F=-91632.598138 eV  dr2=4.93e1  M=0.000 μB ∫|m|=3.434 μB
SCF iter  11: F=-91659.537269 eV  dr2=8.96e-4  M=0.000 μB ∫|m|=0.123 μB
SCF iter  21: F=-91659.537515 eV  dr2=5.73e-10  M=0.000 μB ∫|m|=0.000 μB
SCF converged after 21 iterations
Magnetization: 0.0000 μB (159.0000 up, 159.0000 down)
Absolute magnetization: 0.0000 μB (∫|ρ↑−ρ↓|, with the PAW one-centre terms)
E sigma→0 (E₀):  -91659.537515 eV

Our DFT code, spin-polarised r²SCAN, polymorph S19, seeded moments: opposed 1 (some lines and columns)
Crystal: 40 atoms, lattice volume = 434.899 Å³
Starting moments: Σ|m| = 40 μB on 40 of 40 sites
SCF iter   1: F=-91513.934816 eV  dr2=1.82e2  M=0.977 μB ∫|m|=9.152 μB
SCF iter   2: F=-91629.580285 eV  dr2=5.19e1  M=0.000 μB ∫|m|=5.953 μB
SCF iter  11: F=-91659.536671 eV  dr2=5.28e-4  M=0.000 μB ∫|m|=0.183 μB
SCF iter  20: F=-91659.537515 eV  dr2=7.31e-10  M=0.000 μB ∫|m|=0.000 μB
SCF converged after 20 iterations
Magnetization: 0.0000 μB (159.0000 up, 159.0000 down)
Absolute magnetization: 0.0001 μB (∫|ρ↑−ρ↓|, with the PAW one-centre terms)
E sigma→0 (E₀):  -91659.537515 eV

Our DFT code, spin-polarised r²SCAN, polymorph S19, seeded moments: opposed 2 (some lines and columns)
Crystal: 40 atoms, lattice volume = 434.899 Å³
Starting moments: Σ|m| = 40 μB on 40 of 40 sites
SCF iter   1: F=-91508.426110 eV  dr2=1.88e2  M=1.144 μB ∫|m|=8.907 μB
SCF iter   2: F=-91629.747290 eV  dr2=5.18e1  M=0.000 μB ∫|m|=5.485 μB
SCF iter  11: F=-91659.536708 eV  dr2=5.77e-4  M=0.000 μB ∫|m|=0.176 μB
SCF iter  21: F=-91659.537515 eV  dr2=3.96e-10  M=0.000 μB ∫|m|=0.000 μB
SCF converged after 21 iterations
Magnetization: 0.0000 μB (159.0000 up, 159.0000 down)
Absolute magnetization: 0.0000 μB (∫|ρ↑−ρ↓|, with the PAW one-centre terms)
E sigma→0 (E₀):  -91659.537515 eV

Our DFT code, spin-polarised r²SCAN, polymorph S21, seeded moments: parallel (some lines and columns)
Crystal: 40 atoms, lattice volume = 430.151 Å³
Starting moments: Σ|m| = 40 μB on 40 of 40 sites
SCF iter   1: F=-91462.741913 eV  dr2=2.36e2  M=6.808 μB ∫|m|=8.591 μB
SCF iter   2: F=-91636.376321 eV  dr2=4.50e1  M=0.000 μB ∫|m|=3.404 μB
SCF iter  11: F=-91659.513718 eV  dr2=3.73e-4  M=0.000 μB ∫|m|=0.093 μB
SCF iter  20: F=-91659.514152 eV  dr2=7.88e-10  M=0.000 μB ∫|m|=0.000 μB
SCF converged after 20 iterations
Magnetization: 0.0000 μB (159.0000 up, 159.0000 down)
Absolute magnetization: 0.0000 μB (∫|ρ↑−ρ↓|, with the PAW one-centre terms)
E sigma→0 (E₀):  -91659.514152 eV

Our DFT code, spin-polarised r²SCAN, polymorph S21, seeded moments: opposed 1 (some lines and columns)
Crystal: 40 atoms, lattice volume = 430.151 Å³
Starting moments: Σ|m| = 40 μB on 40 of 40 sites
SCF iter   1: F=-91533.200200 eV  dr2=1.63e2  M=0.044 μB ∫|m|=8.698 μB
SCF iter   2: F=-91631.618601 eV  dr2=5.03e1  M=0.000 μB ∫|m|=5.645 μB
SCF iter  11: F=-91659.512802 eV  dr2=4.56e-4  M=0.000 μB ∫|m|=0.179 μB
SCF iter  21: F=-91659.514152 eV  dr2=2.19e-10  M=0.000 μB ∫|m|=0.000 μB
SCF converged after 21 iterations
Magnetization: 0.0000 μB (159.0000 up, 159.0000 down)
Absolute magnetization: 0.0001 μB (∫|ρ↑−ρ↓|, with the PAW one-centre terms)
E sigma→0 (E₀):  -91659.514152 eV

Our DFT code, spin-polarised r²SCAN, polymorph S21, seeded moments: opposed 2 (some lines and columns)
Crystal: 40 atoms, lattice volume = 430.151 Å³
Starting moments: Σ|m| = 40 μB on 40 of 40 sites
SCF iter   1: F=-91528.425518 eV  dr2=1.68e2  M=1.225 μB ∫|m|=8.600 μB
SCF iter   2: F=-91631.883684 eV  dr2=5.01e1  M=0.000 μB ∫|m|=5.418 μB
SCF iter  11: F=-91659.512797 eV  dr2=4.56e-4  M=0.000 μB ∫|m|=0.174 μB
SCF iter  21: F=-91659.514152 eV  dr2=2.81e-10  M=0.000 μB ∫|m|=0.000 μB
SCF converged after 21 iterations
Magnetization: 0.0000 μB (159.0000 up, 159.0000 down)
Absolute magnetization: 0.0001 μB (∫|ρ↑−ρ↓|, with the PAW one-centre terms)
E sigma→0 (E₀):  -91659.514152 eV

Our DFT code, spin-polarised r²SCAN, polymorph S44, seeded moments: parallel (some lines and columns)
Crystal: 40 atoms, lattice volume = 474.892 Å³
Starting moments: Σ|m| = 40 μB on 40 of 40 sites
SCF iter   1: F=-91614.405145 eV  dr2=8.31e1  M=0.107 μB ∫|m|=4.811 μB
SCF iter   2: F=-91643.066709 eV  dr2=3.82e1  M=0.000 μB ∫|m|=3.286 μB
SCF iter  11: F=-91659.975386 eV  dr2=1.31e-4  M=0.000 μB ∫|m|=0.078 μB
SCF iter  20: F=-91659.975625 eV  dr2=1.53e-10  M=0.000 μB ∫|m|=0.000 μB
SCF converged after 20 iterations
Magnetization: 0.0000 μB (159.0000 up, 159.0000 down)
Absolute magnetization: 0.0000 μB (∫|ρ↑−ρ↓|, with the PAW one-centre terms)
E sigma→0 (E₀):  -91659.975625 eV

Our DFT code, spin-polarised r²SCAN, polymorph S44, seeded moments: opposed 1 (some lines and columns)
Crystal: 40 atoms, lattice volume = 474.892 Å³
Starting moments: Σ|m| = 40 μB on 40 of 40 sites
SCF iter   1: F=-91614.035341 eV  dr2=8.20e1  M=0.000 μB ∫|m|=7.030 μB
SCF iter   2: F=-91646.429759 eV  dr2=3.06e1  M=0.000 μB ∫|m|=5.494 μB
SCF iter  11: F=-91659.975479 eV  dr2=1.00e-4  M=0.000 μB ∫|m|=0.034 μB
SCF iter  20: F=-91659.975625 eV  dr2=5.05e-10  M=0.000 μB ∫|m|=0.000 μB
SCF converged after 20 iterations
Magnetization: 0.0000 μB (159.0000 up, 159.0000 down)
Absolute magnetization: 0.0001 μB (∫|ρ↑−ρ↓|, with the PAW one-centre terms)
E sigma→0 (E₀):  -91659.975625 eV

Our DFT code, spin-polarised r²SCAN, polymorph S44, seeded moments: opposed 2 (some lines and columns)
Crystal: 40 atoms, lattice volume = 474.892 Å³
Starting moments: Σ|m| = 40 μB on 40 of 40 sites
SCF iter   1: F=-91613.667033 eV  dr2=8.26e1  M=0.000 μB ∫|m|=6.695 μB
SCF iter   2: F=-91646.470278 eV  dr2=3.07e1  M=0.000 μB ∫|m|=5.162 μB
SCF iter  11: F=-91659.975507 eV  dr2=7.67e-5  M=0.000 μB ∫|m|=0.028 μB
SCF iter  20: F=-91659.975625 eV  dr2=4.05e-10  M=0.000 μB ∫|m|=0.000 μB
SCF converged after 20 iterations
Magnetization: 0.0000 μB (159.0000 up, 159.0000 down)
Absolute magnetization: 0.0001 μB (∫|ρ↑−ρ↓|, with the PAW one-centre terms)
E sigma→0 (E₀):  -91659.975625 eV

Our DFT code, spin-polarised r²SCAN, polymorph S56, seeded moments: parallel (some lines and columns)
Crystal: 40 atoms, lattice volume = 470.726 Å³
Starting moments: Σ|m| = 40 μB on 40 of 40 sites
SCF iter   1: F=-91576.474542 eV  dr2=1.23e2  M=2.197 μB ∫|m|=5.681 μB
SCF iter   2: F=-91638.021782 eV  dr2=4.50e1  M=0.000 μB ∫|m|=3.360 μB
SCF iter  11: F=-91659.945112 eV  dr2=1.39e-4  M=0.000 μB ∫|m|=0.137 μB
SCF iter  20: F=-91659.945796 eV  dr2=1.38e-10  M=0.000 μB ∫|m|=0.000 μB
SCF converged after 20 iterations
Magnetization: 0.0000 μB (159.0000 up, 159.0000 down)
Absolute magnetization: 0.0000 μB (∫|ρ↑−ρ↓|, with the PAW one-centre terms)
E sigma→0 (E₀):  -91659.945796 eV

Our DFT code, spin-polarised r²SCAN, polymorph S56, seeded moments: opposed 1 (some lines and columns)
Crystal: 40 atoms, lattice volume = 470.726 Å³
Starting moments: Σ|m| = 40 μB on 40 of 40 sites
SCF iter   1: F=-91597.801887 eV  dr2=9.98e1  M=0.000 μB ∫|m|=7.367 μB
SCF iter   2: F=-91645.061784 eV  dr2=3.17e1  M=0.000 μB ∫|m|=5.544 μB
SCF iter  11: F=-91659.945697 eV  dr2=8.25e-5  M=0.000 μB ∫|m|=0.023 μB
SCF iter  21: F=-91659.945796 eV  dr2=3.20e-11  M=0.000 μB ∫|m|=0.000 μB
SCF converged after 21 iterations
Magnetization: 0.0000 μB (159.0000 up, 159.0000 down)
Absolute magnetization: 0.0000 μB (∫|ρ↑−ρ↓|, with the PAW one-centre terms)
E sigma→0 (E₀):  -91659.945796 eV

Our DFT code, spin-polarised r²SCAN, polymorph S56, seeded moments: opposed 2 (some lines and columns)
Crystal: 40 atoms, lattice volume = 470.726 Å³
Starting moments: Σ|m| = 40 μB on 40 of 40 sites
SCF iter   1: F=-91596.388134 eV  dr2=1.01e2  M=-0.002 μB ∫|m|=6.831 μB
SCF iter   2: F=-91645.334867 eV  dr2=3.15e1  M=0.000 μB ∫|m|=5.073 μB
SCF iter  11: F=-91659.945688 eV  dr2=7.27e-5  M=0.000 μB ∫|m|=0.020 μB
SCF iter  21: F=-91659.945796 eV  dr2=2.96e-11  M=0.000 μB ∫|m|=0.000 μB
SCF converged after 21 iterations
Magnetization: 0.0000 μB (159.0000 up, 159.0000 down)
Absolute magnetization: 0.0000 μB (∫|ρ↑−ρ↓|, with the PAW one-centre terms)
E sigma→0 (E₀):  -91659.945796 eV

Our DFT code, spin-polarised r²SCAN, polymorph S91, seeded moments: parallel (some lines and columns)
Crystal: 40 atoms, lattice volume = 488.175 Å³
Starting moments: Σ|m| = 40 μB on 40 of 40 sites
SCF iter   1: F=-91598.952623 eV  dr2=9.94e1  M=1.122 μB ∫|m|=4.998 μB
SCF iter   2: F=-91637.117629 eV  dr2=4.78e1  M=0.000 μB ∫|m|=3.368 μB
SCF iter  11: F=-91659.884841 eV  dr2=1.04e-4  M=0.000 μB ∫|m|=0.081 μB
SCF iter  21: F=-91659.885098 eV  dr2=3.84e-11  M=0.000 μB ∫|m|=0.000 μB
SCF converged after 21 iterations
Magnetization: 0.0000 μB (159.0000 up, 159.0000 down)
Absolute magnetization: 0.0000 μB (∫|ρ↑−ρ↓|, with the PAW one-centre terms)
E sigma→0 (E₀):  -91659.885098 eV

Our DFT code, spin-polarised r²SCAN, polymorph S91, seeded moments: opposed 1 (some lines and columns)
Crystal: 40 atoms, lattice volume = 488.175 Å³
Starting moments: Σ|m| = 40 μB on 40 of 40 sites
SCF iter   1: F=-91608.376702 eV  dr2=8.89e1  M=-0.000 μB ∫|m|=7.201 μB
SCF iter   2: F=-91645.344604 eV  dr2=3.19e1  M=0.000 μB ∫|m|=5.596 μB
SCF iter  11: F=-91659.884968 eV  dr2=9.17e-5  M=0.000 μB ∫|m|=0.036 μB
SCF iter  20: F=-91659.885098 eV  dr2=1.96e-10  M=0.000 μB ∫|m|=0.000 μB
SCF converged after 20 iterations
Magnetization: 0.0000 μB (159.0000 up, 159.0000 down)
Absolute magnetization: 0.0001 μB (∫|ρ↑−ρ↓|, with the PAW one-centre terms)
E sigma→0 (E₀):  -91659.885098 eV

Our DFT code, spin-polarised r²SCAN, polymorph S91, seeded moments: opposed 2 (some lines and columns)
Crystal: 40 atoms, lattice volume = 488.175 Å³
Starting moments: Σ|m| = 40 μB on 40 of 40 sites
SCF iter   1: F=-91607.919198 eV  dr2=8.95e1  M=0.000 μB ∫|m|=6.724 μB
SCF iter   2: F=-91645.409180 eV  dr2=3.20e1  M=0.000 μB ∫|m|=5.097 μB
SCF iter  11: F=-91659.884964 eV  dr2=8.31e-5  M=0.000 μB ∫|m|=0.039 μB
SCF iter  20: F=-91659.885098 eV  dr2=2.08e-10  M=0.000 μB ∫|m|=0.000 μB
SCF converged after 20 iterations
Magnetization: 0.0000 μB (159.0000 up, 159.0000 down)
Absolute magnetization: 0.0000 μB (∫|ρ↑−ρ↓|, with the PAW one-centre terms)
E sigma→0 (E₀):  -91659.885098 eV
